# Phonons of Sm in DFT: Yb8Sm4Eu15

Calculated with VASP (r²SCAN+rVV10) and phonopy.

## The displacements

| Run | Atom | Displacement (Å) | Energy above the undisplaced cell (meV) | Restoring force over displacement (eV/Å²) | Electronic steps |
| --- | --- | --- | --- | --- | --- |
| 1 | Sm 1 | −0.0105 0.0020 0.0169 | 0.52 | 2.815 | 10 |
| 2 | Sm 1 | 0.0100 −0.0173 0.0000 | 0.57 | 3.009 | 10 |
| 3 | Sm 10 | −0.0105 0.0020 0.0169 | 1.22 | 3.061 | 10 |
| 4 | Sm 10 | 0.0100 −0.0173 0.0000 | 0.61 | 3.408 | 10 |
| 5 | Sm 10 | 0.0105 −0.0020 −0.0169 | −0.09 | 3.017 | 10 |
| 6 | Sm 10 | −0.0100 0.0173 0.0000 | 0.70 | 3.449 | 10 |
| 7 | Sm 1 | 0.0105 −0.0020 −0.0169 | 0.52 | 2.815 | 10 |
| 8 | Sm 1 | −0.0100 0.0173 0.0000 | 0.57 | 3.009 | 10 |

## The run that the report quotes

```
DAV:   4    -0.796297343881E+03   -0.52921E-02   -0.15463E-02  7640   0.380E-01    0.995E-02
DAV:   5    -0.796297415569E+03   -0.71688E-04   -0.25470E-03  8088   0.128E-01    0.278E-02
DAV:   6    -0.796297464577E+03   -0.49008E-04   -0.30668E-04  8256   0.386E-02    0.192E-02
DAV:   7    -0.796297492152E+03   -0.27576E-04   -0.63194E-05  7560   0.239E-02    0.706E-03
DAV:   8    -0.796297496384E+03   -0.42315E-05   -0.84085E-06  6016   0.784E-03    0.317E-03
DAV:   9    -0.796297494831E+03    0.15532E-05   -0.23363E-06  5744   0.469E-03    0.138E-03
DAV:  10    -0.796297494579E+03    0.25183E-06   -0.52601E-07  4160   0.257E-03
   1 F= -.79629749E+03 E0= -.79621660E+03  d E =-.161781E+00
```

```
  FREE ENERGIE OF THE ION-ELECTRON SYSTEM (eV)
  ---------------------------------------------------
  free  energy   TOTEN  =      -796.29749458 eV

  energy  without entropy=     -796.13571324  energy(sigma->0) =     -796.21660391
 POSITION                                       TOTAL-FORCE (eV/Angst)
 -----------------------------------------------------------------------------------
      0.00000      0.00000      0.00000         0.001136      0.000089      0.000018
     -3.63817      0.00000     -0.00000        -0.000135     -0.000417     -0.000166
     -7.27634     -0.00000     -0.00000         0.004584     -0.003287     -0.008335
      1.81909     -3.15075      0.00000        -0.001176      0.001314      0.000132
     -1.81909     -3.15075     -0.00000        -0.001401      0.001191     -0.000585
     -5.45725     -3.15075     -0.00000        -0.000142     -0.006128      0.008340
      3.63817     -6.30149      0.00000        -0.000367     -0.000422      0.000255
     -0.00000     -6.30149     -0.00000        -0.000239      0.002687      0.001095
     -3.63817     -6.30149     -0.00000         0.001125     -0.001103     -0.000174
     -5.44725     -1.06757     -2.90282        -0.032696      0.058091     -0.043727
     -3.63817      0.00000      5.84612         0.004754     -0.003203     -0.043840
     -1.81908     -1.05025     -2.90282         0.012115      0.001062     -0.043394
     -3.63817     -4.20099     -2.90282         0.005107     -0.017713     -0.043254
     -1.81908     -3.15075      5.84612         0.000444     -0.006622     -0.042604
      0.00000     -4.20099     -2.90282         0.002280     -0.005188     -0.043461
     -1.81908     -7.35174     -2.90282         0.011560     -0.012802     -0.043547
      0.00000     -6.30149      5.84612         0.002364     -0.005106     -0.043742
      1.81909     -7.35174     -2.90282        -0.006657     -0.010683     -0.043751
     -5.45726     -3.15075     -5.84612        -0.000573     -0.002829      0.034670
     -3.63817     -2.10050      2.90282        -0.001329      0.001355      0.044266
     -7.27634     -2.10050      2.90282        -0.001449      0.001708      0.044514
     -3.63817     -6.30150     -5.84612        -0.000074      0.000658      0.042891
     -1.81909     -5.25125      2.90282        -0.002041      0.001782      0.043993
     -5.45726     -5.25125      2.90282        -0.000770      0.004943      0.042327
     -1.81909     -9.45224     -5.84612         0.003583     -0.002140      0.052082
     -0.00000     -8.40199      2.90282         0.001272      0.001569      0.042505
     -3.63817     -8.40199      2.90282        -0.001273      0.001195      0.043493
 -----------------------------------------------------------------------------------
    total drift:                                0.000002     -0.000026      0.000008
```

## Frequencies at the wave vectors that the supercell holds, in THz

(0.000, −0.333, 0.000): 1.15 1.27 2.06 2.16 2.27 2.28 2.65 3.02 3.12

(−0.333, −0.333, −0.333): 1.33 1.64 1.95 2.28 2.41 2.66 2.90 2.94 2.95

(0.333, 0.000, 0.333): 1.33 1.39 1.78 1.88 2.43 2.59 2.73 2.86 2.95

Further known sources of error: the form of the fit or interpolation.
